# A shear to the peak of the stress for F1-1: LuTiFeIrPt

Its self-consistent runs, the preliminary ones and those for corrections included. Energies and band edges depend on the cutoff and k-points, and different programs and functionals share no zero
| Program | Functional | Cutoff (eV) | Cell | Å³/atom | k-points | Energy (eV) | Pressure (GPa) | Largest force (eV/Å) |
| --- | --- | --- | --- | --- | --- | --- | --- | --- |
| Our DFT code | r2scan+rvv10 (spin) | 500 | Lu4Ti4Fe4Ir4Pt4 | 16.299 | 14 | −184853.00188 | 0.680 | 0.4108 |
| Our DFT code | r2scan+rvv10 (spin) | 500 | Lu4Ti4Fe4Ir4Pt4 | 16.249 | 40 | −184853.17774 | 0.004 | 0.0007 |
| Our DFT code | r2scan+rvv10 (spin) | 500 | Lu4Ti4Fe4Ir4Pt4 | 16.249 | 75 | −184853.17321 | 0.015 | 0.0032 |
| Our DFT code | r2scan+rvv10 (spin) | 500 | Lu4Ti4Fe4Ir4Pt4 | 16.249 | 64 | −184853.16186 | 0.019 | 0.0003 |
| Our DFT code | r2scan+rvv10 (spin) | 500 | Lu4Ti4Fe4Ir4Pt4 | 16.412 | 64 | −184853.14067 | −1.499 | 0.0012 |
| Our DFT code | r2scan+rvv10 (spin) | 500 | Lu4Ti4Fe4Ir4Pt4 | 16.412 | 64 | −184853.13823 | −1.757 | 0.0007 |
| Our DFT code | r2scan+rvv10 (spin) | 500 | Lu4Ti4Fe4Ir4Pt4 | 16.412 | 64 | −184853.13901 | −1.546 | 0.0001 |
| Our DFT code | r2scan+rvv10 (spin) | 500 | Lu4Ti4Fe4Ir4Pt4 | 16.246 | 64 | −184853.16217 | −0.001 | 0.0005 |
| Our DFT code | r2scan+rvv10 (spin) | 500 | Lu4Ti4Fe4Ir4Pt4 | 16.237 | 64 | −184853.04401 | −0.073 | 0.0006 |
| Our DFT code | r2scan+rvv10 (spin) | 500 | Lu4Ti4Fe4Ir4Pt4 | 16.237 | 64 | −184853.04545 | 0.005 | 0.0014 |
| Our DFT code | r2scan+rvv10 (spin) | 500 | Lu4Ti4Fe4Ir4Pt4 | 16.224 | 64 | −184852.69711 | −0.074 | 0.0004 |
| Our DFT code | r2scan+rvv10 (spin) | 500 | Lu4Ti4Fe4Ir4Pt4 | 16.190 | 64 | −184852.69900 | −0.061 | 0.0020 |
| Our DFT code | r2scan+rvv10 (spin) | 500 | Lu4Ti4Fe4Ir4Pt4 | 16.165 | 64 | −184852.69624 | 0.013 | 0.0009 |
| Our DFT code | r2scan+rvv10 (spin) | 500 | Lu4Ti4Fe4Ir4Pt4 | 16.170 | 64 | −184852.69721 | 0.000 | 0.0020 |
| Our DFT code | r2scan+rvv10 (spin) | 500 | Lu4Ti4Fe4Ir4Pt4 | 16.096 | 64 | −184852.56537 | 0.024 | 0.0060 |
| Our DFT code | r2scan+rvv10 (spin) | 500 | Lu4Ti4Fe4Ir4Pt4 | 16.161 | 64 | −184852.53908 | −0.141 | 0.0053 |
| Our DFT code | r2scan+rvv10 (spin) | 500 | Lu4Ti4Fe4Ir4Pt4 | 16.125 | 64 | −184852.56426 | −0.046 | 0.0106 |
| Our DFT code | r2scan+rvv10 (spin) | 500 | Lu4Ti4Fe4Ir4Pt4 | 16.110 | 64 | −184852.56859 | 0.023 | 0.0050 |
| Our DFT code | r2scan+rvv10 (spin) | 500 | Lu4Ti4Fe4Ir4Pt4 | 16.115 | 64 | −184852.56750 | −0.009 | 0.0045 |
| Our DFT code | r2scan+rvv10 (spin) | 500 | Lu4Ti4Fe4Ir4Pt4 | 16.205 | 64 | −184852.89133 | 0.049 | 0.0015 |
| Our DFT code | r2scan+rvv10 (spin) | 500 | Lu4Ti4Fe4Ir4Pt4 | 16.218 | 64 | −184852.89364 | 0.004 | 0.0004 |
| Our DFT code | r2scan+rvv10 (spin) | 500 | Lu4Ti4Fe4Ir4Pt4 | 16.134 | 64 | −184852.51338 | −0.250 | 0.0088 |
| Our DFT code | r2scan+rvv10 (spin) | 500 | Lu4Ti4Fe4Ir4Pt4 | 16.064 | 64 | −184852.51312 | 0.061 | 0.0032 |
| Our DFT code | r2scan+rvv10 (spin) | 500 | Lu4Ti4Fe4Ir4Pt4 | 16.084 | 64 | −184852.51920 | −0.021 | 0.0019 |
| Our DFT code | r2scan+rvv10 (spin) | 500 | Lu4Ti4Fe4Ir4Pt4 | 16.081 | 64 | −184852.51892 | 0.010 | 0.0038 |
| Our DFT code | r2scan+rvv10 (spin) | 500 | Lu4Ti4Fe4Ir4Pt4 | 16.195 | 64 | −184852.79832 | 0.016 | 0.0022 |
| Our DFT code | r2scan+rvv10 (spin) | 500 | Lu4Ti4Fe4Ir4Pt4 | 16.199 | 64 | −184852.79912 | 0.013 | 0.0047 |
| Our DFT code | r2scan+rvv10 (spin) | 500 | Lu4Ti4Fe4Ir4Pt4 | 16.146 | 64 | −184852.59834 | −0.070 | 0.0014 |
| Our DFT code | r2scan+rvv10 (spin) | 500 | Lu4Ti4Fe4Ir4Pt4 | 16.130 | 64 | −184852.59753 | −0.005 | 0.0065 |
| Our DFT code | r2scan+rvv10 (spin) | 500 | Lu4Ti4Fe4Ir4Pt4 | 16.131 | 64 | −184852.59794 | −0.013 | 0.0073 |
| Our DFT code | r2scan+rvv10 (spin) | 500 | Lu4Ti4Fe4Ir4Pt4 | 16.129 | 64 | −184852.59780 | 0.005 | 0.0063 |
